# A shear to the peak of the stress for S1: HgXe2F6

Its self-consistent runs, the preliminary ones and those for corrections included. Energies and band edges depend on the cutoff and k-points, and different programs and functionals share no zero. A gap that is reported also takes in k-points off these meshes
| Program | Functional | Cutoff (eV) | Cell | Å³/atom | k-points | Energy (eV) | Band edges on its mesh (eV) | Pressure (GPa) | Largest force (eV/Å) |
| --- | --- | --- | --- | --- | --- | --- | --- | --- | --- |
| Our DFT code | r2scan+rvv10 | 500 | Hg6Xe12F36 | 18.033 | 12 | −176971.44848 | 3.2210 4.9216 | −0.000 | 0.0007 |
| Our DFT code | r2scan+rvv10 | 500 | Hg6Xe12F36 | 18.033 | 27 | −176971.44842 | 3.2298 4.9216 | −0.000 | 0.0007 |
| Our DFT code | r2scan+rvv10 | 500 | Hg6Xe12F36 | 18.033 | 15 | −176971.44227 | 3.2230 4.9223 | 0.004 | 0.0009 |
| Our DFT code | r2scan+rvv10 | 500 | Hg6Xe12F36 | 18.213 | 15 | −176971.42490 | 3.1203 4.8588 | −0.274 | 0.0005 |
| Our DFT code | r2scan+rvv10 | 500 | Hg6Xe12F36 | 18.213 | 15 | −176971.43632 | 3.1339 4.9360 | −0.152 | 0.0005 |
| Our DFT code | r2scan+rvv10 | 500 | Hg6Xe12F36 | 18.213 | 15 | −176971.43283 | 3.1149 4.8607 | −0.184 | 0.0003 |
| Our DFT code | r2scan+rvv10 | 500 | Hg6Xe12F36 | 18.037 | 15 | −176971.44229 | 3.2217 4.9229 | −0.001 | 0.0010 |
| Our DFT code | r2scan+rvv10 | 500 | Hg6Xe12F36 | 18.051 | 15 | −176971.35153 | 3.2464 4.9283 | 0.049 | 0.0005 |
| Our DFT code | r2scan+rvv10 | 500 | Hg6Xe12F36 | 18.092 | 15 | −176971.35254 | 3.2298 4.9440 | 0.010 | 0.0006 |
| Our DFT code | r2scan+rvv10 | 500 | Hg6Xe12F36 | 18.103 | 15 | −176971.35258 | 3.2232 4.9430 | −0.000 | 0.0010 |
| Our DFT code | r2scan+rvv10 | 500 | Hg6Xe12F36 | 18.190 | 15 | −176971.13749 | 3.3977 5.0704 | 0.071 | 0.0009 |
| Our DFT code | r2scan+rvv10 | 500 | Hg6Xe12F36 | 18.239 | 15 | −176971.14356 | 3.3739 5.0783 | 0.004 | 0.0012 |
| Our DFT code | r2scan+rvv10 | 500 | Hg6Xe12F36 | 18.235 | 15 | −176971.14379 | 3.3757 5.0729 | 0.002 | 0.0013 |
| Our DFT code | r2scan+rvv10 | 500 | Hg6Xe12F36 | 18.365 | 15 | −176970.88459 | 3.3449 5.0827 | 0.130 | 0.0002 |
| Our DFT code | r2scan+rvv10 | 500 | Hg6Xe12F36 | 18.451 | 15 | −176970.89451 | 3.2875 5.0146 | 0.011 | 0.0004 |
| Our DFT code | r2scan+rvv10 | 500 | Hg6Xe12F36 | 18.449 | 15 | −176970.89635 | 3.2875 4.9990 | 0.013 | 0.0006 |
| Our DFT code | r2scan+rvv10 | 500 | Hg6Xe12F36 | 18.454 | 15 | −176970.90367 | 3.2724 4.9523 | 0.013 | 0.0006 |
| Our DFT code | r2scan+rvv10 | 500 | Hg6Xe12F36 | 18.466 | 15 | −176970.90454 | 3.2635 4.9410 | −0.012 | 0.0004 |
| Our DFT code | r2scan+rvv10 | 500 | Hg6Xe12F36 | 18.469 | 15 | −176970.90407 | 3.2628 4.9520 | −0.000 | 0.0005 |
| Our DFT code | r2scan+rvv10 | 500 | Hg6Xe12F36 | 18.170 | 15 | −176971.25592 | 3.3679 5.0585 | 0.010 | 0.0010 |
| Our DFT code | r2scan+rvv10 | 500 | Hg6Xe12F36 | 18.173 | 15 | −176971.25638 | 3.3696 5.0630 | 0.000 | 0.0008 |
| Our DFT code | r2scan+rvv10 | 500 | Hg6Xe12F36 | 18.352 | 15 | −176971.02860 | 3.3425 5.0301 | −0.018 | 0.0004 |
| Our DFT code | r2scan+rvv10 | 500 | Hg6Xe12F36 | 18.339 | 15 | −176971.02830 | 3.3508 5.0327 | −0.001 | 0.0006 |
| Our DFT code | r2scan+rvv10 | 500 | Hg6Xe12F36 | 18.204 | 15 | −176971.20434 | 3.3753 5.0693 | −0.004 | 0.0002 |
| Our DFT code | r2scan+rvv10 | 500 | Hg6Xe12F36 | 18.200 | 15 | −176971.20430 | 3.3774 5.0695 | −0.000 | 0.0014 |
| Our DFT code | r2scan+rvv10 | 500 | Hg6Xe12F36 | 18.287 | 15 | −176971.08291 | 3.3775 5.0644 | 0.033 | 0.0007 |
| Our DFT code | r2scan+rvv10 | 500 | Hg6Xe12F36 | 18.296 | 15 | −176971.08471 | 3.3725 5.0491 | 0.001 | 0.0004 |
